# More states and competing phases in DFT: PoPtO3

DFT here is VASP in r²SCAN+rVV10.

PoO2, as DFT relaxed it:
Pbcn; a 5.923, b 5.673, c 5.464, α 90.0, β 90.0, γ 90.0
Po 4c 0.500 0.187 0.750
O 8d 0.303 0.077 0.427
Po has 6 O at 2.13–2.44 Å.

The relaxation of PoO2 on the coarser k-mesh, printed by the script:
step   energy/eV  volume/Å³  force/(eV/Å)  pressure/GPa  cycles
   1  -294.85269    187.416         0.067        -1.663       7
   2  -294.86005    183.676        0.1937        -0.755      10
   3  -294.81322    177.593        0.1883         1.434      10
   4  -294.88236    183.299         0.078         0.234      12
   5  -294.88148    183.959        0.1451        -0.668      10
   6  -294.88831    183.592         0.043         0.124      10
   7   -294.8887    183.445        0.0528        -0.205      11
   8  -294.88909     183.61        0.0058        -0.043      11

VASP's OSZICAR for PoO2, on the final 4×4×4 k-mesh:
       N       E                     dE             d eps       ncg     rms          rms(c)
DAV:   1    -0.294942579201E+03   -0.29494E+03   -0.15783E+00  6352   0.163E+01    0.156E+00
DAV:   2    -0.294887733374E+03    0.54846E-01   -0.24033E-01  7640   0.575E+00    0.803E-01
DAV:   3    -0.294888429060E+03   -0.69569E-03   -0.26928E-02  6936   0.125E+00    0.444E-01
DAV:   4    -0.294888798329E+03   -0.36927E-03   -0.38827E-03  6888   0.709E-01    0.981E-02
DAV:   5    -0.294888837866E+03   -0.39538E-04   -0.82324E-04  7952   0.255E-01    0.487E-02
DAV:   6    -0.294888859450E+03   -0.21583E-04   -0.11709E-04  6800   0.108E-01    0.341E-02
DAV:   7    -0.294888857761E+03    0.16883E-05   -0.46396E-06  3184   0.306E-02
   1 F= -.29488886E+03 E0= -.29488886E+03  d E =-.109407E-49
